# Excerpts of the magnetic runs: Mn2Zn3Cu2Ni2Cl18 (part 2 of 3)

These runs are our DFT code's, and start from VASP's structure. Unless another functional is named they are based on r²SCAN, with a Hubbard U where the polymorph has one.

The nominal charges in Mn2Zn3Cu2Ni2Cl18 are Mn +2, Zn +2, Cu +2, Ni +2 and Cl -1.

Peaks in that Monte Carlo, polymorph F3
spins  peak of m's variance (K)  maximum of smoothed C (K)  its height (k_B a spin)
384    4.08                      3.02                       1.41
1728   4.68                      4.62                       1.37
4608   4.47                      4.31                       1.35
peak of m's variance for 8 sets of couplings drawn from the fit's errors, each cooled through half as many temperatures, 384 spins (K): 4.76, 6.19, 7.29, 4.88, 3.56, 4.22, 3.19, 8.58
their standard deviation (K): 1.88
m at the lowest temperature (0.975 K), from the smallest cell to the largest: 0.699, 0.899, 0.819
the largest cell's strongest wavevector at the 23 temperatures below the peak: 0 0.25 0.167 at 23
its highest m there: 0.819

The lowest order after its own relaxation in r²SCAN+U+D4, polymorph F3
state         atoms  volume (Å³ an atom)  space group  E (eV)         gap (eV)  moments (μB)
lowest order  54     21.473               P1           -124546.62728  1.184     Cl |m| 0.00 to 0.17 Mn +4.48,+4.50,-4.51,+4.50 Ni +1.73,+1.73,+1.73,-1.73 Cu -0.60,-0.60,-0.60,-0.60



Our DFT code, the lowest of the runs with spin–orbit coupling, polymorph F3. Fully relativistic potentials give this energy a zero of its own.
  R²SCAN+U gives a shell that isn't half full too little orbital moment, in an f shell by several times, so its orbital and total
  moments here are unreliable
Magnetization: |M| = 10.0009 μB,  M = (-0.4479, +5.5957, -8.2768) μB
E sigma→0 (E₀):  -124497.923131 eV
--- Hubbard shell moments (per corrected site; Tr N in electrons; μ in μ_B) ---
  shell 0 (Mn): Tr N=5.2273  μ_S=(-0.2124, +2.6525, -3.9234)  μ_L=(+0.0002, +0.0014, -0.0020)  μ=(-0.2122, +2.6538, -3.9254)
  shell 1 (Mn): Tr N=5.2276  μ_S=(-0.2126, +2.6550, -3.9272)  μ_L=(-0.0001, +0.0012, -0.0018)  μ=(-0.2127, +2.6561, -3.9290)
  shell 2 (Mn): Tr N=5.2256  μ_S=(+0.2127, -2.6566, +3.9296)  μ_L=(+0.0002, -0.0014, +0.0021)  μ=(+0.2129, -2.6581, +3.9317)
  shell 3 (Mn): Tr N=5.2279  μ_S=(-0.2126, +2.6547, -3.9267)  μ_L=(-0.0001, +0.0012, -0.0019)  μ=(-0.2127, +2.6559, -3.9286)
  shell 4 (Ni): Tr N=8.2674  μ_S=(-0.0768, +0.9589, -1.4183)  μ_L=(-0.0042, +0.0494, -0.0736)  μ=(-0.0809, +1.0083, -1.4919)
  (the other shells' lines are left out)



Our DFT code, high-frequency dielectric tensor by linear response in HSE06, polymorph F3, and the hybrid's share of exact exchange
  3.748   -0.000    0.007
 -0.000    3.491   -0.066
  0.007   -0.066    2.886
3 / trace = 3 / 10.124 = 0.296
Our DFT code warned that the k-mesh looks too coarse for this response.

On the structure relaxed in r2SCAN+EpsX+D4, polymorph F3 (54 atoms, P1, 21.193 Å³ an atom). The gaps are between the points of a coarse k-mesh, and so are upper limits
method and order                E (eV)         gap (eV)  net moment (μB)  moments (μB)
r2SCAN+EpsX+D4, lowest order    -124518.82842  4.264     10.0             Cl |m| 0.00 to 0.12 Mn +4.51,+4.52,-4.53,+4.52 Ni +1.76,+1.76,+1.76,-1.75 Cu -0.75,-0.75,-0.75,-0.74
r2SCAN+EpsX+D4, parallel spins  -124518.82864  4.22      32.0             Cl |m| 0.00 to 0.12 Mn +4.51,+4.52,+4.53,+4.52 Ni +1.76,+1.76,+1.76,+1.76 Cu +0.75,+0.75,+0.75,+0.75
HSE06+D4, lowest order          -124312.4746   2.238     10.0             Cl |m| 0.00 to 0.15 Mn +4.45,+4.47,-4.48,+4.47 Ni +1.69,+1.69,+1.69,-1.68 Cu -0.67,-0.67,-0.67,-0.67

The lowest order's own cell after that relaxation, and its moments over 0.3 μB, polymorph F3
a =  10.5023  -0.0028  -0.0005  (Å; length 10.502)
b =  -5.2416   9.3716  -0.0173  (Å; length 10.738)
c =  -3.5022  -3.8394  11.6365  (Å; length 12.744)
element  fractional position   moment (μB)
Mn       0.1930 0.8900 0.7481  +4.51
Mn       0.1359 0.7760 0.2483  +4.52
Mn       0.5272 0.2221 0.7483  -4.53
Mn       0.8031 0.1097 0.2501  +4.52
Ni       0.8014 0.7743 0.2492  +1.76
Ni       0.4700 0.1113 0.2490  +1.76
Ni       0.1376 0.4424 0.2486  +1.76
Ni       0.5312 0.8898 0.7480  -1.75
Cu       0.8482 0.8759 0.7408  -0.74
Cu       0.1861 0.2234 0.7487  -0.75
Cu       0.2042 0.5699 0.7578  -0.75
Cu       0.8668 0.2209 0.7481  -0.74

Starting structure, polymorph S1409 (state S2285), as r²SCAN+rVV10 relaxed it
atoms  volume (Å³ an atom)
54     20.894

Our DFT code, linear response in r²SCAN+U, polymorph S1409, in a first state, with U in = Cu 4.0 eV, Mn 4.0 eV, Ni 4.0 eV, cell repeated 1×1×1
Crystal: 54 atoms, lattice volume = 1128.278 Å³
Mn (atom 36 and its equivalents): n₀ = 5.2152, χ₀ = -0.0481 eV⁻¹, χ = -0.0426 eV⁻¹, U = 2.720 eV
Mn (atom 37 and its equivalents): n₀ = 5.2138, χ₀ = -0.0479 eV⁻¹, χ = -0.0424 eV⁻¹, U = 2.707 eV
Mn (atom 38 and its equivalents): n₀ = 5.2140, χ₀ = -0.0479 eV⁻¹, χ = -0.0424 eV⁻¹, U = 2.709 eV
Mn (atom 39 and its equivalents): n₀ = 5.2147, χ₀ = -0.0480 eV⁻¹, χ = -0.0425 eV⁻¹, U = 2.715 eV
Ni (atom 40 and its equivalents): n₀ = 8.2844, χ₀ = -0.0913 eV⁻¹, χ = -0.0659 eV⁻¹, U = 4.222 eV
Ni (atom 41 and its equivalents): n₀ = 8.2828, χ₀ = -0.0908 eV⁻¹, χ = -0.0658 eV⁻¹, U = 4.191 eV
Ni (atom 42 and its equivalents): n₀ = 8.2824, χ₀ = -0.0905 eV⁻¹, χ = -0.0656 eV⁻¹, U = 4.186 eV
Ni (atom 43 and its equivalents): n₀ = 8.2836, χ₀ = -0.0910 eV⁻¹, χ = -0.0658 eV⁻¹, U = 4.216 eV
Cu (atom 44 and its equivalents): n₀ = 9.4036, χ₀ = -0.1206 eV⁻¹, χ = -0.0876 eV⁻¹, U = 3.128 eV
Cu (atom 45 and its equivalents): n₀ = 9.4050, χ₀ = -0.1203 eV⁻¹, χ = -0.0873 eV⁻¹, U = 3.141 eV
Cu (atom 46 and its equivalents): n₀ = 9.4044, χ₀ = -0.1201 eV⁻¹, χ = -0.0871 eV⁻¹, U = 3.153 eV
Cu (atom 47 and its equivalents): n₀ = 9.4071, χ₀ = -0.1206 eV⁻¹, χ = -0.0873 eV⁻¹, U = 3.166 eV

Our DFT code, linear response in r²SCAN+U, polymorph S1409, in the lowest state of the search below, with U in = Cu 3.15 eV, Mn 2.71 eV, Ni 4.2 eV, cell repeated 1×1×1
Crystal: 54 atoms, lattice volume = 1128.278 Å³
Mn (atom 36 and its equivalents): n₀ = 5.2402, χ₀ = -0.0563 eV⁻¹, χ = -0.0485 eV⁻¹, U = 2.877 eV
Mn (atom 37 and its equivalents): n₀ = 5.2387, χ₀ = -0.0560 eV⁻¹, χ = -0.0483 eV⁻¹, U = 2.865 eV
Mn (atom 38 and its equivalents): n₀ = 5.2389, χ₀ = -0.0561 eV⁻¹, χ = -0.0483 eV⁻¹, U = 2.867 eV
Mn (atom 39 and its equivalents): n₀ = 5.2396, χ₀ = -0.0562 eV⁻¹, χ = -0.0484 eV⁻¹, U = 2.871 eV
Ni (atom 40 and its equivalents): n₀ = 8.2790, χ₀ = -0.0890 eV⁻¹, χ = -0.0647 eV⁻¹, U = 4.212 eV
Ni (atom 41 and its equivalents): n₀ = 8.2773, χ₀ = -0.0885 eV⁻¹, χ = -0.0646 eV⁻¹, U = 4.181 eV
Ni (atom 42 and its equivalents): n₀ = 8.2770, χ₀ = -0.0883 eV⁻¹, χ = -0.0645 eV⁻¹, U = 4.177 eV
Ni (atom 43 and its equivalents): n₀ = 8.2782, χ₀ = -0.0887 eV⁻¹, χ = -0.0646 eV⁻¹, U = 4.207 eV
Cu (atom 44 and its equivalents): n₀ = 9.4084, χ₀ = -0.1215 eV⁻¹, χ = -0.0882 eV⁻¹, U = 3.113 eV
Cu (atom 45 and its equivalents): n₀ = 9.4095, χ₀ = -0.1213 eV⁻¹, χ = -0.0879 eV⁻¹, U = 3.125 eV
Cu (atom 46 and its equivalents): n₀ = 9.4090, χ₀ = -0.1211 eV⁻¹, χ = -0.0878 eV⁻¹, U = 3.138 eV
Cu (atom 47 and its equivalents): n₀ = 9.4114, χ₀ = -0.1216 eV⁻¹, χ = -0.0879 eV⁻¹, U = 3.150 eV

U by element, polymorph S1409. The U used comes from the state before the last search, as the mean over that element's sites, and the last column is how far it moves when recalculated in that search's lowest state
element  U used (eV)  from             change (eV)
Cu       3.15         linear response  -0.02
Mn       2.71         linear response  0.16
Ni       4.2          linear response  -0.01

Occupation-matrix control in r²SCAN+U, polymorph S1409, Mn with 5 electrons: 5 of 5 starts converged (the shell has 1 high-spin filling), and the lowest 5 are listed
start                        above lowest (eV an ion)  gap (eV)  moments (μB)
↑ z2 xz yz x2-y2 xy, ↓ none  0.0000                    1.02      Cl |m| 0.02 to 0.12 Mn |m| 4.45 to 4.48 Ni |m| 1.72 to 1.72 Cu |m| 0.60 to 0.61
↑ z2 xz yz xy, ↓ xz          0.5820                    0.36      Cl |m| 0.01 to 0.12 Mn |m| 2.79 to 4.48 Ni |m| 1.72 to 1.72 Cu |m| 0.60 to 0.61
↑ z2 xz yz xy, ↓ yz          0.9834                    0.80      Cl |m| 0.02 to 0.12 Mn |m| 2.73 to 4.46 Ni |m| 1.72 to 1.72 Cu |m| 0.60 to 0.61
↑ xz yz xy, ↓ xz xy          2.3080                    1.16      Cl |m| 0.00 to 0.12 Mn |m| 0.92 to 0.93 Ni |m| 1.72 to 1.72 Cu |m| 0.60 to 0.61
↑ xz yz xy, ↓ xz yz          3.3634                    0.74      Cl |m| 0.00 to 0.12 Mn |m| 0.94 to 0.96 Ni |m| 1.72 to 1.72 Cu |m| 0.59 to 0.61

Occupation-matrix control in r²SCAN+U, polymorph S1409, Ni with 8 electrons: 12 of 12 starts converged (the shell has 10 high-spin fillings), and the lowest 10 are listed
start                               above lowest (eV an ion)  gap (eV)  moments (μB)
↑ z2 xz yz x2-y2 xy, ↓ xz yz xy     0.0000                    1.02      Cl |m| 0.03 to 0.12 Mn |m| 4.45 to 4.48 Ni |m| 1.72 to 1.72 Cu |m| 0.60 to 0.61
↑ z2 xz yz x2-y2 xy, ↓ z2 xz yz     0.0000                    1.02      Cl |m| 0.03 to 0.12 Mn |m| 4.45 to 4.48 Ni |m| 1.72 to 1.72 Cu |m| 0.60 to 0.61
↑ z2 xz yz x2-y2 xy, ↓ yz x2-y2 xy  0.7769                    1.02      Cl |m| 0.03 to 0.12 Mn |m| 4.45 to 4.48 Ni |m| 1.78 to 1.80 Cu |m| 0.60 to 0.61
↑ z2 xz yz x2-y2 xy, ↓ z2 yz xy     0.7770                    1.02      Cl |m| 0.03 to 0.12 Mn |m| 4.45 to 4.48 Ni |m| 1.78 to 1.80 Cu |m| 0.60 to 0.61
↑ z2 xz yz x2-y2 xy, ↓ z2 xz xy     0.7885                    1.02      Cl |m| 0.02 to 0.12 Mn |m| 4.45 to 4.48 Ni |m| 1.78 to 1.79 Cu |m| 0.60 to 0.61
↑ z2 xz yz x2-y2 xy, ↓ xz x2-y2 xy  0.7885                    1.02      Cl |m| 0.02 to 0.12 Mn |m| 4.45 to 4.48 Ni |m| 1.78 to 1.79 Cu |m| 0.60 to 0.61
↑ z2 xz yz x2-y2 xy, ↓ xz yz x2-y2  0.8164                    1.00      Cl |m| 0.01 to 0.12 Mn |m| 4.45 to 4.48 Ni |m| 1.79 to 1.80 Cu |m| 0.60 to 0.61
↑ z2 xz yz xy, ↓ z2 xz yz xy        0.8801                    1.03      Cl |m| 0.01 to 0.12 Mn |m| 4.45 to 4.48 Ni |m| 0.00 to 0.01 Cu |m| 0.60 to 0.61
↑ xz yz x2-y2 xy, ↓ xz yz x2-y2 xy  0.8802                    1.02      Cl |m| 0.01 to 0.12 Mn |m| 4.45 to 4.48 Ni |m| 0.00 to 0.01 Cu |m| 0.60 to 0.61
↑ z2 xz yz x2-y2 xy, ↓ z2 xz x2-y2  2.2392                    0.99      Cl |m| 0.01 to 0.10 Mn |m| 4.45 to 4.48 Ni |m| 1.87 to 1.88 Cu |m| 0.60 to 0.61

Occupation-matrix control in r²SCAN+U, polymorph S1409, Cu with 9 electrons: 5 of 5 starts converged, and the lowest 5 end within 1 meV an ion of each other
above lowest (eV an ion)  gap (eV)  moments (μB)
0.0000                    1.02      Cl |m| 0.02 to 0.12 Mn |m| 4.45 to 4.48 Ni |m| 1.72 to 1.72 Cu |m| 0.60 to 0.61

U-ramping in r²SCAN+U, polymorph S1409
share of U  E (eV)         gap (eV)
0           -124547.12926  0.336
0.1         -124546.47507  0.419
0.2         -124545.83387  0.499
0.4         -124544.58937  0.648
0.6         -124543.39419  0.784
0.8         -124542.24724  0.909
1           -124541.14749  1.02

The routes to the ground state at that U, polymorph S1409. Each is named for its start, which the run is free to leave. The fillings tried have the nominal charge's count of electrons, or one within an electron of it. Where none of them beat the state that the search began with, an element's lowest filling is that state's
route                          E (eV)         gap (eV)  moments (μB)
lowest of all                  -124541.14749  1.019     Cl |m| 0.03 to 0.12 Mn +4.45,+4.48,+4.48,+4.46 Ni +1.72,+1.72,+1.72,+1.72 Cu +0.61,+0.61,+0.61,+0.60
each element's lowest filling  -124541.14749  1.02      Cl |m| 0.02 to 0.12 Mn +4.45,+4.48,+4.48,+4.46 Ni +1.72,+1.72,+1.72,+1.72 Cu +0.61,+0.61,+0.61,+0.60
Our code's search              -124541.14749  1.019     Cl |m| 0.03 to 0.12 Mn +4.45,+4.48,+4.48,+4.46 Ni +1.72,+1.72,+1.72,+1.72 Cu +0.61,+0.61,+0.61,+0.60
U-ramping                      -124541.14749  1.02      Cl |m| 0.02 to 0.12 Mn +4.45,+4.48,+4.48,+4.46 Ni +1.72,+1.72,+1.72,+1.72 Cu +0.61,+0.61,+0.61,+0.60

Unlike fillings after relaxation of the cell and atoms in r²SCAN+U+D4, polymorph S1409. The spin orders are calculated on filling 1
state      atoms  volume (Å³ an atom)  space group  E (eV)         gap (eV)  moments (μB)
filling 1  54     21.6                 P1           -124546.55528  1.105     Cl |m| 0.02 to 0.12 Mn +4.48,+4.50,+4.51,+4.48 Ni +1.74,+1.74,+1.74,+1.74 Cu +0.61,+0.61,+0.61,+0.60
filling 2  54     21.516               P1           -124542.991    1.119     Cl |m| 0.01 to 0.12 Mn +4.48,+4.50,+4.50,+4.48 Ni +0.01,+0.01,-0.01,+0.01 Cu +0.61,+0.60,+0.61,+0.61

The same in HSE06+D4, polymorph S1409
state      E (eV)         gap (eV)  moments (μB)
filling 1  -124312.37697  2.232     Cl |m| 0.03 to 0.11 Mn +4.46,+4.49,+4.49,+4.46 Ni +1.70,+1.70,+1.70,+1.70 Cu +0.68,+0.68,+0.68,+0.67
filling 2  -124309.63212  2.246     Cl |m| 0.01 to 0.11 Mn +4.46,+4.49,+4.49,+4.46 Ni +0.00,+0.00,+0.01,+0.00 Cu +0.67,+0.67,+0.68,+0.68

The primitive cell to which the supercells and wavevectors below refer, and its spins, polymorph S1409
a =  10.5407   0.0002  -0.0043  (Å; length 10.541)
b =   5.2677   9.4509   0.0051  (Å; length 10.820)
c =   3.5587   2.1016  11.7088  (Å; length 12.417)
element  fractional position   moment (μB)
Mn       0.6661 0.3361 0.9970  +4.48
Mn       0.3318 0.6699 0.0004  +4.50
Mn       0.3325 0.0036 0.4990  +4.51
Mn       0.3322 0.6682 0.5041  +4.48
Ni       0.9997 0.6616 0.4964  +1.74
Ni       0.9970 0.3330 0.5005  +1.74
Ni       0.3370 0.0003 0.9993  +1.74
Ni       0.0066 0.3267 0.0036  +1.74
Cu       0.6722 0.9968 0.4955  +0.61
Cu       0.9995 0.6613 0.0036  +0.61
Cu       0.6671 0.0052 0.9949  +0.61
Cu       0.6628 0.3360 0.5044  +0.60

Collinear spin orders in r²SCAN+U, polymorph S1409: the lowest 14 of 38, each against parallel spins in its own supercell (rows of the matrix on the primitive cell)
supercell    spins                     above parallel (meV a primitive cell)  gap (eV)
100/020/001  dudduuuuuuuuuduudddddddd  -7.075                                 1.16
100/010/001  uudddduuduud              -6.491                                 1.14
100/010/001  uduudddddddd              -6.121                                 1.14
100/020/001  dddduuuuuuuuuuuudddddddd  -5.019                                 1.15
100/020/001  dduduuuuuuuuuududddddddd  -2.787                                 1.15
100/010/001  uuuudddddddd              -1.379                                 1.12
100/020/001  udduuuuuuuuuduuddddddddd  -1.223                                 1.15
100/020/001  dduuuuuuuuuuuudddddddddd  -0.784                                 1.15
100/010/001  uudddudududu              -0.026                                 1.12
100/010/001  uudduudduddu              1.447                                  1.15
100/010/001  udduudduuudd              4.812                                  1.16
100/010/001  uddudddduudd              5.623                                  1.17
100/010/001  ududdduududd              5.682                                  1.13
100/010/001  ududdduuudud              6.887                                  1.13



Our DFT code, HSE06, polymorph S1409, the lowest order, run in supercell 100/020/001
Crystal: 108 atoms, lattice volume = 2332.776 Å³
Magnetization: 0.0000 μB (532.0000 up, 532.0000 down)
Absolute magnetization: 64.6202 μB (∫|ρ↑−ρ↓|, with the PAW one-centre terms)
E sigma→0 (E₀):  -248599.921567 eV

Our DFT code, HSE06, polymorph S1409, a rival (uudddduuduud in 100/010/001), run in supercell 100/020/001
Crystal: 108 atoms, lattice volume = 2332.776 Å³
Magnetization: 0.0000 μB (532.0000 up, 532.0000 down)
Absolute magnetization: 65.6293 μB (∫|ρ↑−ρ↓|, with the PAW one-centre terms)
E sigma→0 (E₀):  -248599.904446 eV

That rival above the lowest order, polymorph S1409. It is the closest among the orders that fit one supercell with the lowest, kept their moments before the hybrid and differ from it in the fitted pairs' alignments. The hybrid's difference is rounded to a hundredth of a meV
functional  meV a primitive cell
r²SCAN+U    0.584
HSE06       8.560



The lowest order after its own relaxation in r²SCAN+U+D4, polymorph S1409. A supercell has its own k-mesh, so this energy doesn't compare with the primitive cell's
state         atoms  volume (Å³ an atom)  space group  E (eV)         gap (eV)  moments (μB)
lowest order  108    21.599               P1           -249093.12572  1.163     Cl |m| 0.00 to 0.11 Mn -4.47,+4.50,-4.51,-4.48,+4.47,-4.50,+4.51,+4.48 Ni +1.73,+1.74,+1.74,+1.73,-1.73,-1.74,-1.74,-1.73 Cu +0.61,+0.61,+0.60,+0.60,-0.61,-0.61,-0.60,-0.60



Our DFT code, the lowest of the runs with spin–orbit coupling, polymorph S1409. Fully relativistic potentials give this energy a zero of its own.
  R²SCAN+U gives a shell that isn't half full too little orbital moment, in an f shell by several times, so its orbital and total
  moments here are unreliable
Magnetization: |M| = 0.0000 μB,  M = (+0.0000, -0.0000, +0.0000) μB
E sigma→0 (E₀):  -248995.669571 eV
--- Hubbard shell moments (per corrected site; Tr N in electrons; μ in μ_B) ---
  shell 0 (Mn): Tr N=5.2294  μ_S=(-4.6658, +0.0702, -0.8382)  μ_L=(-0.0022, +0.0001, -0.0003)  μ=(-4.6679, +0.0703, -0.8385)
  shell 1 (Mn): Tr N=5.2278  μ_S=(+4.6695, -0.0702, +0.8389)  μ_L=(+0.0023, -0.0000, +0.0004)  μ=(+4.6718, -0.0702, +0.8394)
  shell 2 (Mn): Tr N=5.2279  μ_S=(-4.6692, +0.0702, -0.8388)  μ_L=(-0.0023, +0.0000, -0.0004)  μ=(-4.6714, +0.0703, -0.8393)
  shell 3 (Mn): Tr N=5.2289  μ_S=(-4.6661, +0.0702, -0.8383)  μ_L=(-0.0022, -0.0000, -0.0003)  μ=(-4.6683, +0.0702, -0.8386)
  shell 4 (Ni): Tr N=8.2621  μ_S=(+1.6928, -0.0255, +0.3041)  μ_L=(+0.0895, -0.0019, +0.0163)  μ=(+1.7823, -0.0273, +0.3204)
  (the other shells' lines are left out)



Our DFT code, high-frequency dielectric tensor by linear response in HSE06, polymorph S1409, and the hybrid's share of exact exchange
  3.724   -0.004   -0.018
 -0.004    3.488   -0.002
 -0.018   -0.002    2.872
3 / trace = 3 / 10.085 = 0.297
Our DFT code warned that the k-mesh looks too coarse for this response.

On the structure relaxed in r2SCAN+EpsX+D4, polymorph S1409 (108 atoms, P1, 21.408 Å³ an atom). The gaps are between the points of a coarse k-mesh, and so are upper limits
method and order                E (eV)         gap (eV)  net moment (μB)  moments (μB)
r2SCAN+EpsX+D4, lowest order    -249036.52651  4.369     0.0              Mn -4.50,+4.53,-4.53,-4.51,+4.50,-4.53,+4.53,+4.51 Ni +1.76,+1.77,+1.77,+1.76,-1.76,-1.77,-1.77,-1.76 Cu +0.75,+0.75,+0.75,+0.75,-0.75,-0.75,-0.75,-0.75
r2SCAN+EpsX+D4, parallel spins  -249036.52411  4.322     64.0             Mn +4.50,+4.53,+4.53,+4.51,+4.50,+4.53,+4.53,+4.51 Ni +1.77,+1.77,+1.77,+1.77,+1.77,+1.77,+1.77,+1.77 Cu +0.75,+0.75,+0.75,+0.75,+0.75,+0.75,+0.75,+0.75
HSE06+D4, lowest order          -248624.07998  2.305     0.0              Cl |m| 0.00 to 0.11 Mn -4.45,+4.48,-4.48,-4.45,+4.45,-4.48,+4.48,+4.45 Ni +1.69,+1.70,+1.70,+1.69,-1.69,-1.70,-1.70,-1.69 Cu +0.67,+0.67,+0.67,+0.67,-0.67,-0.67,-0.67,-0.67


Starting structure, polymorph S2152, as r²SCAN+rVV10 relaxed it
atoms  volume (Å³ an atom)
54     20.899

Our DFT code, linear response in r²SCAN+U, polymorph S2152, in a first state, with U in = Cu 4.0 eV, Mn 4.0 eV, Ni 4.0 eV, cell repeated 1×1×1
Crystal: 54 atoms, lattice volume = 1128.552 Å³
Mn (atom 36 and its equivalents): n₀ = 5.2097, χ₀ = -0.0470 eV⁻¹, χ = -0.0418 eV⁻¹, U = 2.671 eV
Mn (atom 37 and its equivalents): n₀ = 5.2146, χ₀ = -0.0479 eV⁻¹, χ = -0.0424 eV⁻¹, U = 2.702 eV
Mn (atom 38 and its equivalents): n₀ = 5.2144, χ₀ = -0.0480 eV⁻¹, χ = -0.0425 eV⁻¹, U = 2.711 eV
Mn (atom 39 and its equivalents): n₀ = 5.2164, χ₀ = -0.0485 eV⁻¹, χ = -0.0428 eV⁻¹, U = 2.733 eV
Ni (atom 40 and its equivalents): n₀ = 8.2836, χ₀ = -0.0910 eV⁻¹, χ = -0.0658 eV⁻¹, U = 4.207 eV
Ni (atom 41 and its equivalents): n₀ = 8.2845, χ₀ = -0.0913 eV⁻¹, χ = -0.0659 eV⁻¹, U = 4.214 eV
Ni (atom 42 and its equivalents): n₀ = 8.2839, χ₀ = -0.0906 eV⁻¹, χ = -0.0656 eV⁻¹, U = 4.209 eV
Ni (atom 43 and its equivalents): n₀ = 8.2857, χ₀ = -0.0911 eV⁻¹, χ = -0.0658 eV⁻¹, U = 4.218 eV
Cu (atom 44 and its equivalents): n₀ = 9.4036, χ₀ = -0.1195 eV⁻¹, χ = -0.0869 eV⁻¹, U = 3.138 eV
Cu (atom 45 and its equivalents): n₀ = 9.4065, χ₀ = -0.1207 eV⁻¹, χ = -0.0874 eV⁻¹, U = 3.152 eV
Cu (atom 46 and its equivalents): n₀ = 9.4014, χ₀ = -0.1214 eV⁻¹, χ = -0.0880 eV⁻¹, U = 3.127 eV
Cu (atom 47 and its equivalents): n₀ = 9.4076, χ₀ = -0.1208 eV⁻¹, χ = -0.0875 eV⁻¹, U = 3.151 eV

Our DFT code, linear response in r²SCAN+U, polymorph S2152, in the lowest state of the search below, with U in = Cu 3.14 eV, Mn 2.7 eV, Ni 4.21 eV, cell repeated 1×1×1
Crystal: 54 atoms, lattice volume = 1128.552 Å³
Mn (atom 36 and its equivalents): n₀ = 5.2345, χ₀ = -0.0552 eV⁻¹, χ = -0.0477 eV⁻¹, U = 2.833 eV
Mn (atom 37 and its equivalents): n₀ = 5.2397, χ₀ = -0.0560 eV⁻¹, χ = -0.0483 eV⁻¹, U = 2.859 eV
Mn (atom 38 and its equivalents): n₀ = 5.2396, χ₀ = -0.0563 eV⁻¹, χ = -0.0484 eV⁻¹, U = 2.870 eV
Mn (atom 39 and its equivalents): n₀ = 5.2417, χ₀ = -0.0569 eV⁻¹, χ = -0.0488 eV⁻¹, U = 2.891 eV
Ni (atom 40 and its equivalents): n₀ = 8.2779, χ₀ = -0.0887 eV⁻¹, χ = -0.0646 eV⁻¹, U = 4.195 eV
Ni (atom 41 and its equivalents): n₀ = 8.2788, χ₀ = -0.0889 eV⁻¹, χ = -0.0647 eV⁻¹, U = 4.204 eV
Ni (atom 42 and its equivalents): n₀ = 8.2783, χ₀ = -0.0883 eV⁻¹, χ = -0.0644 eV⁻¹, U = 4.198 eV
Ni (atom 43 and its equivalents): n₀ = 8.2800, χ₀ = -0.0888 eV⁻¹, χ = -0.0646 eV⁻¹, U = 4.209 eV
Cu (atom 44 and its equivalents): n₀ = 9.4083, χ₀ = -0.1205 eV⁻¹, χ = -0.0875 eV⁻¹, U = 3.125 eV
Cu (atom 45 and its equivalents): n₀ = 9.4109, χ₀ = -0.1217 eV⁻¹, χ = -0.0881 eV⁻¹, U = 3.138 eV
Cu (atom 46 and its equivalents): n₀ = 9.4064, χ₀ = -0.1224 eV⁻¹, χ = -0.0886 eV⁻¹, U = 3.115 eV
Cu (atom 47 and its equivalents): n₀ = 9.4120, χ₀ = -0.1218 eV⁻¹, χ = -0.0881 eV⁻¹, U = 3.140 eV

U by element, polymorph S2152. The U used comes from the state before the last search, as the mean over that element's sites, and the last column is how far it moves when recalculated in that search's lowest state
element  U used (eV)  from             change (eV)
Cu       3.14         linear response  -0.01
Mn       2.7          linear response  0.16
Ni       4.21         linear response  -0.01

Occupation-matrix control in r²SCAN+U, polymorph S2152, Mn with 5 electrons: 5 of 5 starts converged (the shell has 1 high-spin filling), and the lowest 5 are listed
start                        above lowest (eV an ion)  gap (eV)  moments (μB)
↑ z2 xz yz x2-y2 xy, ↓ none  0.0000                    0.94      Cl |m| 0.02 to 0.15 Mn |m| 4.45 to 4.49 Ni |m| 1.72 to 1.72 Cu |m| 0.60 to 0.61
↑ z2 xz yz xy, ↓ xz          0.0000                    0.94      Cl |m| 0.03 to 0.15 Mn |m| 4.45 to 4.49 Ni |m| 1.72 to 1.72 Cu |m| 0.60 to 0.61
↑ z2 xz yz xy, ↓ yz          1.4680                    0.73      Cl |m| 0.01 to 0.15 Mn |m| 2.73 to 4.45 Ni |m| 1.72 to 1.72 Cu |m| 0.60 to 0.61
↑ xz yz xy, ↓ xz xy          2.3153                    1.14      Cl |m| 0.00 to 0.15 Mn |m| 0.92 to 0.93 Ni |m| 1.72 to 1.72 Cu |m| 0.60 to 0.61
↑ xz yz xy, ↓ xz yz          2.3181                    1.07      Cl |m| 0.00 to 0.15 Mn |m| 0.92 to 0.93 Ni |m| 1.72 to 1.72 Cu |m| 0.60 to 0.61

Occupation-matrix control in r²SCAN+U, polymorph S2152, Ni with 8 electrons: 12 of 12 starts converged (the shell has 10 high-spin fillings), and the lowest 10 are listed
start                               above lowest (eV an ion)  gap (eV)  moments (μB)
↑ z2 xz yz x2-y2 xy, ↓ xz yz xy     0.0000                    0.94      Cl |m| 0.03 to 0.15 Mn |m| 4.45 to 4.49 Ni |m| 1.72 to 1.72 Cu |m| 0.60 to 0.61
↑ z2 xz yz x2-y2 xy, ↓ z2 xz yz     0.0000                    0.94      Cl |m| 0.03 to 0.15 Mn |m| 4.45 to 4.49 Ni |m| 1.72 to 1.72 Cu |m| 0.60 to 0.61
↑ z2 xz yz x2-y2 xy, ↓ xz yz x2-y2  0.7762                    0.92      Cl |m| 0.01 to 0.14 Mn |m| 4.45 to 4.49 Ni |m| 1.78 to 1.80 Cu |m| 0.60 to 0.61
↑ z2 xz yz x2-y2 xy, ↓ xz x2-y2 xy  0.7945                    0.92      Cl |m| 0.02 to 0.13 Mn |m| 4.45 to 4.49 Ni |m| 1.78 to 1.79 Cu |m| 0.60 to 0.61
↑ z2 xz yz x2-y2 xy, ↓ z2 xz xy     0.7946                    0.92      Cl |m| 0.02 to 0.13 Mn |m| 4.45 to 4.49 Ni |m| 1.78 to 1.79 Cu |m| 0.60 to 0.61
↑ z2 xz yz x2-y2 xy, ↓ yz x2-y2 xy  0.8271                    0.92      Cl |m| 0.01 to 0.14 Mn |m| 4.45 to 4.49 Ni |m| 1.78 to 1.80 Cu |m| 0.60 to 0.61
↑ z2 xz yz x2-y2 xy, ↓ z2 yz xy     0.8272                    0.92      Cl |m| 0.01 to 0.14 Mn |m| 4.45 to 4.49 Ni |m| 1.78 to 1.80 Cu |m| 0.60 to 0.61
↑ z2 xz yz xy, ↓ z2 xz yz xy        0.8750                    0.95      Cl |m| 0.02 to 0.17 Mn |m| 4.45 to 4.49 Ni |m| 0.02 to 0.05 Cu |m| 0.60 to 0.61
↑ xz yz x2-y2 xy, ↓ xz yz x2-y2 xy  0.8760                    0.95      Cl |m| 0.02 to 0.14 Mn |m| 4.45 to 4.49 Ni |m| 0.01 to 0.02 Cu |m| 0.60 to 0.61
↑ z2 xz yz x2-y2 xy, ↓ z2 x2-y2 xy  2.2469                    0.81      Cl |m| 0.00 to 0.12 Mn |m| 4.45 to 4.49 Ni |m| 1.87 to 1.88 Cu |m| 0.60 to 0.61

Occupation-matrix control in r²SCAN+U, polymorph S2152, Cu with 9 electrons: 5 of 5 starts converged, and the lowest 5 end within 1 meV an ion of each other
above lowest (eV an ion)  gap (eV)  moments (μB)
0.0000                    0.95      Cl |m| 0.02 to 0.15 Mn |m| 4.45 to 4.49 Ni |m| 1.72 to 1.72 Cu |m| 0.60 to 0.61

U-ramping in r²SCAN+U, polymorph S2152
share of U  E (eV)         gap (eV)
0           -124547.12791  0.251
0.1         -124546.47198  0.335
0.2         -124545.82952  0.416
0.4         -124544.58351  0.564
0.6         -124543.38764  0.702
0.8         -124542.24047  0.826
1           -124541.14078  0.939

The routes to the ground state at that U, polymorph S2152. Each is named for its start, which the run is free to leave. The fillings tried have the nominal charge's count of electrons, or one within an electron of it. Where none of them beat the state that the search began with, an element's lowest filling is that state's
route                          E (eV)         gap (eV)  moments (μB)
lowest of all                  -124541.14346  0.952     Cl |m| 0.02 to 0.15 Mn +4.49,+4.48,+4.46,+4.45 Ni +1.72,+1.72,+1.72,+1.72 Cu -0.60,+0.60,+0.61,+0.60
each element's lowest filling  -124541.14078  0.939     Cl |m| 0.03 to 0.15 Mn +4.49,+4.48,+4.46,+4.45 Ni +1.72,+1.72,+1.72,+1.72 Cu +0.61,+0.60,+0.61,+0.60
Our code's search              -124541.14346  0.952     Cl |m| 0.02 to 0.15 Mn +4.49,+4.48,+4.46,+4.45 Ni +1.72,+1.72,+1.72,+1.72 Cu -0.60,+0.60,+0.61,+0.60
U-ramping                      -124541.14078  0.939     Cl |m| 0.03 to 0.15 Mn +4.49,+4.48,+4.46,+4.45 Ni +1.72,+1.72,+1.72,+1.72 Cu +0.61,+0.60,+0.61,+0.60
